# Optical properties: SiMo3H22, polymorph S4

The nominal charges in SiMo3H22 are Si +4, Mo +6 and H -1.

Optical properties of SiMo3H22 in polymorph S4
Structure: S4 (P1), 52 atoms
Method: independent electrons in r²SCAN+rVV10, with an assumed damping of 0.1 eV
Left out: excitons, local fields (not in the ±; a field response has them), transitions that need a phonon, spin–orbit coupling in the spectrum, bands over 24 eV up, off-diagonal parts between bands
Not reliable: VASP's plasma energy along an axis with only two k-points, where symmetry can cancel the velocity, and so the anisotropy and the infrared along it
Not in the ±: the smearing and the few k-points, which can lower or raise VASP's plasma energy, in other structures often by over 10%


VASP, squared plasma energy along x, y, z (eV²; no gap; filling smeared by 0.2 eV; no spin)
11×7×2: 2.954, 2.570, 0.000
12×7×2: 3.526, 2.454, 0.000
13×8×2: 3.489, 1.983, 0.000
mean: 3.323, 2.336, 0.000
no free electrons' plasma edge (ε₁ is already positive at 0.1 eV) along: z

First and highest prominent peaks of the mean ε₂ between bands from 0.3 to 10 eV
0.96 eV: 9.15
9.06 eV: 2.12

Highest prominent peak of the loss function below 24 eV
20.2 eV: 1.57

Colour of reflected daylight (CIELAB)
L* 53, a* 3, b* -4

Values (of the mean spectrum of three close k-meshes; ± is their scatter, and at least the last digit; the count along a₃ wasn't varied)
Plasma energy of the free electrons, as a root mean square (eV): 1.37 ± 0.03
Greatest principal plasma energy (eV): 1.82 ± 0.09
Plasma edge along x, where ε₁ first rises through zero (eV): 0.67 ± 0.03
Plasma edge along y, where ε₁ first rises through zero (eV): 0.50 ± 0.01
Reflectance at 193 nm (%): 10.7 ± 0.1
Reflectance at 450 nm (%): 23.2 ± 0.1
Reflectance at 589 nm (%): 20.8 ± 0.2
Reflectance at 1550 nm (%): 36.1 ± 0.5

Wall time and hardware
Rough PBE steps, only to start the orbitals (for the spectrum), in VASP at 600 eV, 52 atoms of S4 (P1), 39 k-points, 116 bands: 564 s on 16 CPU cores (Intel(R) Xeon(R) Processor @ 2.80GHz)
r²SCAN+rVV10, self-consistent (for the spectrum), in VASP at 600 eV, 52 atoms of S4 (P1), 39 k-points, 116 bands: 2317 s on 16 CPU cores (Intel(R) Xeon(R) Processor @ 2.80GHz)
r²SCAN+rVV10, dielectric function at the held density (for the spectrum), in VASP at 600 eV, 52 atoms of S4 (P1), 78 k-points, 240 bands: 1692 s on 16 CPU cores (Intel(R) Xeon(R) Processor @ 2.80GHz)
r²SCAN+rVV10, dielectric function at the held density (for the spectrum), in VASP at 600 eV, 52 atoms of S4 (P1), 86 k-points, 240 bands: 1809 s on 16 CPU cores (Intel(R) Xeon(R) Processor @ 2.80GHz)
r²SCAN+rVV10, dielectric function at the held density (for the spectrum), in VASP at 600 eV, 52 atoms of S4 (P1), 106 k-points, 240 bands: 2234 s on 16 CPU cores (Intel(R) Xeon(R) Processor @ 2.80GHz)

Further known sources of error: the limited number of empty bands.
